# HSE06 under pressure for F2-1: Nb2V6SnO21

Its self-consistent runs, the preliminary ones and those for corrections included. Energies and band edges depend on the program, functional, cutoff and k-points. A gap that is reported also takes in k-points off these meshes. Any trial strains, which set the cells' shapes, are among them. This build of our DFT code has its own zero of energy, so its totals and levels can't be compared with an earlier build's, and its gaps can differ too
| Program | Functional | Cutoff (eV) | Cell | Å³/atom | k-points | Energy (eV) | Band edges on its mesh (eV) | Pressure (GPa) | Largest force (eV/Å) |
| --- | --- | --- | --- | --- | --- | --- | --- | --- | --- |
| Our DFT code | r2scan+rvv10 (spin) | 500 | Sn2Nb4V12O42 | 14.221 | 26 | −522.98363 | −5.0280 −4.1162 | −0.106 | 0.0012 |
| Our DFT code | r2scan+rvv10 (spin) | 500 | Sn2Nb4V12O42 | 14.364 | 26 | −522.95405 | −5.0568 −4.1312 | −0.740 | 0.0011 |
| Our DFT code | r2scan+rvv10 (spin) | 500 | Sn2Nb4V12O42 | 14.364 | 26 | −522.93434 | −5.0798 −4.1293 | −1.035 | 0.0023 |
| Our DFT code | r2scan+rvv10 (spin) | 500 | Sn2Nb4V12O42 | 14.364 | 26 | −522.94805 | −5.0508 −4.1308 | −0.803 | 0.0023 |
| Our DFT code | r2scan+rvv10 (spin) | 500 | Sn2Nb4V12O42 | 14.221 | 26 | −522.97098 | −5.0190 −4.1078 | −0.121 | 0.0022 |
| Our DFT code | r2scan+rvv10 (spin) | 500 | Sn2Nb4V12O42 | 14.221 | 26 | −522.96598 | −5.0350 −4.1231 | −0.118 | 0.0008 |
| Our DFT code | r2scan+rvv10 (spin) | 500 | Sn2Nb4V12O42 | 14.221 | 26 | −522.96800 | −5.0363 −4.1165 | −0.193 | 0.0012 |
| Our DFT code | r2scan+rvv10 (spin) | 500 | Sn2Nb4V12O42 | 13.939 | 26 | −522.93231 | −4.9880 −4.1009 | 1.088 | 0.0018 |
| Our DFT code | r2scan+rvv10 (spin) | 500 | Sn2Nb4V12O42 | 14.508 | 26 | −522.89724 | −5.0804 −4.1436 | −1.505 | 0.0017 |
| Our DFT code | r2scan+rvv10 (spin) | 500 | Sn2Nb4V12O42 | 13.939 | 26 | −522.93273 | −4.9881 −4.1010 | 1.081 | 0.0018 |
| Our DFT code | r2scan+rvv10 (spin) | 500 | Sn2Nb4V12O42 | 14.508 | 26 | −522.89698 | −5.0807 −4.1427 | −1.510 | 0.0022 |
| Our DFT code | hse06 (spin) | 500 | Sn2Nb4V12O42 | 14.221 | 4 | −619.16719 | −6.3349 −3.6260 |  |  |
| Our DFT code | r2scan+rvv10 (spin) | 500 | Sn2Nb4V12O42 | 13.939 | 26 | −522.93273 | −4.9881 −4.1010 |  |  |
| Our DFT code | r2scan+rvv10 (spin) | 500 | Sn2Nb4V12O42 | 14.221 | 26 | −522.98363 | −5.0280 −4.1162 |  |  |
| Our DFT code | r2scan+rvv10 (spin) | 500 | Sn2Nb4V12O42 | 14.508 | 26 | −522.89698 | −5.0807 −4.1427 |  |  |
| Our DFT code | hse06 (spin) | 500 | Sn2Nb4V12O42 | 13.939 | 4 | −618.95360 | −6.2914 −3.6256 |  |  |
| Our DFT code | hse06 (spin) | 500 | Sn2Nb4V12O42 | 14.221 | 4 | −619.18051 | −6.3375 −3.6239 |  |  |
| Our DFT code | hse06 (spin) | 500 | Sn2Nb4V12O42 | 14.508 | 4 | −619.23072 | −6.3957 −3.6273 |  |  |
